# A swap for F1-1: KRbTlP3O9

Its self-consistent runs, the preliminary ones and those for corrections included. Energies and band edges depend on the cutoff and k-points, and different programs and functionals share no zero. A gap that is reported also takes in k-points off these meshes
| Program | Functional | Cutoff (eV) | Cell | Å³/atom | k-points | Energy (eV) | Band edges on its mesh (eV) | Pressure (GPa) | Largest force (eV/Å) |
| --- | --- | --- | --- | --- | --- | --- | --- | --- | --- |
| Our DFT code | r2scan+rvv10 | 500 | Rb4K4Tl4P12O36 | 15.484 | 7 | −94700.73972 | 3.6280 8.7743 | 0.148 | 0.0890 |
| Our DFT code | r2scan+rvv10 | 500 | Rb4K4Tl4P12O36 | 15.476 | 7 | −94700.74392 | 3.6377 8.7797 | 0.002 | 0.0031 |
| Our DFT code | r2scan+rvv10 | 500 | Rb4K4Tl4P12O36 | 15.476 | 26 | −94700.74392 | 3.6593 8.7854 | 0.002 | 0.0031 |
| Our DFT code | r2scan+rvv10 | 500 | Rb8Tl8K8P24O72 | 15.476 | 6 | −189401.47862 | 3.6367 8.7722 | −0.001 | 0.0076 |
| Our DFT code | r2scan+rvv10 (spin) | 500 | Rb8Tl8K8P24O72 | 15.476 | 6 | −189401.47862 | 3.6366 8.7722 | −0.001 | 0.0076 |
| Our DFT code | r2scan+rvv10 | 500 | Tl8Rb8K8P24O72 | 15.476 | 6 | −189401.49161 | 3.6685 8.8452 | −0.005 | 0.0197 |
| Our DFT code | r2scan+rvv10 (spin) | 500 | Tl8Rb8K8P24O72 | 15.476 | 6 | −189401.49161 | 3.6685 8.8452 | −0.005 | 0.0197 |
| Our DFT code | r2scan+rvv10 | 500 | Rb8Tl8K8P24O72 | 15.476 | 6 | −189401.47416 | 3.6308 8.7818 | −0.005 | 0.0164 |
| Our DFT code | r2scan+rvv10 (spin) | 500 | Rb8Tl8K8P24O72 | 15.476 | 6 | −189401.47416 | 3.6308 8.7818 | −0.005 | 0.0163 |
| Our DFT code | r2scan+rvv10 | 500 | Rb4K4Tl4P12O36 | 15.476 | 13 | −94700.74394 | 3.6585 8.7988 | 0.002 | 0.0030 |
| Our DFT code | r2scan+rvv10 | 500 | Rb4K4Tl4P12O36 | 15.476 | 7 | −94700.74392 | 3.6377 8.7797 |  |  |
| Our DFT code | r2scan+rvv10 | 500 | Rb4K4Tl4P12O36 | 15.476 | 10 | −94700.74388 | 3.6561 8.8022 | 0.002 | 0.0030 |
| Our DFT code | r2scan+rvv10 | 500 | Tl8Rb8K8P24O72 | 15.476 | 7 | −189401.49170 | 3.6652 8.8271 | −0.004 | 0.0197 |
| Our DFT code | r2scan+rvv10 | 500 | Rb8Tl8K8P24O72 | 15.476 | 7 | −189401.47873 | 3.6366 8.7722 | −0.001 | 0.0076 |
| Our DFT code | r2scan+rvv10 | 500 | Rb8Tl8K8P24O72 | 15.476 | 7 | −189401.47426 | 3.6321 8.7818 | −0.005 | 0.0163 |
| Our DFT code | r2scan+rvv10 | 500 | Rb8K8Tl8P24O72 | 15.476 | 6 | −189401.48736 | 3.6542 8.8002 | −0.003 | 0.0206 |
